# Phonons of F1-1 in DFT: AlAg10B5Se6S8

Calculated with VASP (r²SCAN+rVV10) and phonopy.

## The displacements

| Run | Atom | Displacement (Å) | Energy above the undisplaced cell (meV) | Restoring force over displacement (eV/Å²) | Electronic steps |
| --- | --- | --- | --- | --- | --- |
| 1 | B 1 | 0.0200 −0.0000 0.0001 | 2.63 | 14.766 | 11 |
| 2 | B 1 | 0.0046 0.0195 −0.0000 | 3.06 | 16.451 | 11 |
| 3 | B 1 | 0.0028 0.0070 0.0185 | 2.89 | 16.343 | 11 |
| 4 | B 2 | 0.0200 −0.0000 0.0001 | 1.66 | 8.988 | 11 |
| 5 | B 2 | 0.0046 0.0195 −0.0000 | 4.99 | 25.781 | 11 |
| 6 | B 2 | 0.0028 0.0070 0.0185 | 5.26 | 27.127 | 11 |
| 7 | B 3 | 0.0200 −0.0000 0.0001 | 0.81 | 5.911 | 11 |
| 8 | B 3 | 0.0046 0.0195 −0.0000 | 4.14 | 21.871 | 11 |
| 9 | B 3 | 0.0028 0.0070 0.0185 | 5.43 | 25.972 | 11 |
| 10 | B 4 | 0.0200 −0.0000 0.0001 | 2.94 | 17.000 | 11 |
| 11 | B 4 | 0.0046 0.0195 −0.0000 | 1.67 | 7.054 | 11 |
| 12 | B 4 | 0.0028 0.0070 0.0185 | 4.10 | 17.624 | 11 |
| 13 | B 5 | 0.0200 −0.0000 0.0001 | 2.57 | 13.954 | 11 |
| 14 | B 5 | 0.0046 0.0195 −0.0000 | 2.87 | 14.874 | 11 |
| 15 | B 5 | 0.0028 0.0070 0.0185 | 2.97 | 13.479 | 11 |
| 16 | Al 6 | 0.0200 −0.0000 0.0001 | 1.75 | 9.301 | 11 |
| 17 | Al 6 | 0.0046 0.0195 −0.0000 | 2.11 | 10.365 | 11 |
| 18 | Al 6 | 0.0028 0.0070 0.0185 | 2.35 | 10.246 | 11 |
| 19 | S 7 | 0.0200 −0.0000 0.0001 | 0.91 | 5.933 | 11 |
| 20 | S 7 | 0.0046 0.0195 −0.0000 | 3.79 | 19.588 | 11 |
| 21 | S 7 | 0.0028 0.0070 0.0185 | 3.14 | 17.054 | 11 |
| 22 | S 8 | 0.0200 −0.0000 0.0001 | 2.56 | 12.675 | 11 |
| 23 | S 8 | 0.0046 0.0195 −0.0000 | 2.17 | 11.116 | 11 |
| 24 | S 8 | 0.0028 0.0070 0.0185 | 3.97 | 20.885 | 11 |
| 25 | S 9 | 0.0200 −0.0000 0.0001 | 1.05 | 4.780 | 11 |
| 26 | S 9 | 0.0046 0.0195 −0.0000 | 2.46 | 11.389 | 11 |
| 27 | S 9 | 0.0028 0.0070 0.0185 | 3.11 | 15.462 | 11 |
| 28 | S 10 | 0.0200 −0.0000 0.0001 | 1.70 | 6.768 | 11 |
| 29 | S 10 | 0.0046 0.0195 −0.0000 | 0.39 | 3.410 | 11 |
| 30 | S 10 | 0.0028 0.0070 0.0185 | 2.97 | 16.352 | 11 |
| 31 | S 11 | 0.0200 −0.0000 0.0001 | 2.72 | 12.161 | 11 |
| 32 | S 11 | 0.0046 0.0195 −0.0000 | 3.22 | 16.311 | 11 |
| 33 | S 11 | 0.0028 0.0070 0.0185 | 4.02 | 20.164 | 11 |
| 34 | S 12 | 0.0200 −0.0000 0.0001 | 1.17 | 5.680 | 11 |
| 35 | S 12 | 0.0046 0.0195 −0.0000 | 3.29 | 16.943 | 11 |
| 36 | S 12 | 0.0028 0.0070 0.0185 | 3.45 | 16.765 | 11 |
| 37 | S 13 | 0.0200 −0.0000 0.0001 | 1.40 | 6.399 | 11 |
| 38 | S 13 | 0.0046 0.0195 −0.0000 | 4.11 | 19.600 | 11 |
| 39 | S 13 | 0.0028 0.0070 0.0185 | 2.90 | 14.082 | 11 |
| 40 | S 14 | 0.0200 −0.0000 0.0001 | 3.68 | 16.415 | 11 |
| 41 | S 14 | 0.0046 0.0195 −0.0000 | 3.42 | 16.703 | 11 |
| 42 | S 14 | 0.0028 0.0070 0.0185 | 2.55 | 8.082 | 11 |
| 43 | Se 15 | 0.0200 −0.0000 0.0001 | 0.98 | 5.746 | 11 |
| 44 | Se 15 | 0.0046 0.0195 −0.0000 | 1.76 | 7.876 | 11 |
| 45 | Se 15 | 0.0028 0.0070 0.0185 | 1.92 | 10.246 | 11 |
| 46 | Se 16 | 0.0200 −0.0000 0.0001 | 2.56 | 11.732 | 11 |
| 47 | Se 16 | 0.0046 0.0195 −0.0000 | 2.00 | 8.875 | 11 |
| 48 | Se 16 | 0.0028 0.0070 0.0185 | 1.25 | 8.654 | 11 |
| 49 | Se 17 | 0.0200 −0.0000 0.0001 | 1.33 | 6.389 | 11 |
| 50 | Se 17 | 0.0046 0.0195 −0.0000 | 1.11 | 6.130 | 11 |
| 51 | Se 17 | 0.0028 0.0070 0.0185 | 1.40 | 7.353 | 11 |
| 52 | Se 18 | 0.0200 −0.0000 0.0001 | 2.32 | 10.290 | 11 |
| 53 | Se 18 | 0.0046 0.0195 −0.0000 | 1.05 | 5.053 | 11 |
| 54 | Se 18 | 0.0028 0.0070 0.0185 | 1.06 | 7.060 | 11 |
| 55 | Se 19 | 0.0200 −0.0000 0.0001 | 1.12 | 7.672 | 11 |
| 56 | Se 19 | 0.0046 0.0195 −0.0000 | 0.91 | 5.775 | 11 |
| 57 | Se 19 | 0.0028 0.0070 0.0185 | 1.23 | 6.224 | 11 |
| 58 | Se 20 | 0.0200 −0.0000 0.0001 | 1.79 | 10.586 | 11 |
| 59 | Se 20 | 0.0046 0.0195 −0.0000 | 1.61 | 7.454 | 11 |
| 60 | Se 20 | 0.0028 0.0070 0.0185 | 1.46 | 7.835 | 11 |
| 61 | Ag 21 | 0.0200 −0.0000 0.0001 | 0.39 | 2.886 | 11 |
| 62 | Ag 21 | 0.0046 0.0195 −0.0000 | 1.00 | 5.659 | 11 |
| 63 | Ag 21 | 0.0028 0.0070 0.0185 | 0.48 | 3.265 | 11 |
| 64 | Ag 22 | 0.0200 −0.0000 0.0001 | 0.83 | 3.700 | 11 |
| 65 | Ag 22 | 0.0046 0.0195 −0.0000 | 0.38 | 2.040 | 11 |
| 66 | Ag 22 | 0.0028 0.0070 0.0185 | 0.64 | 3.010 | 11 |
| 67 | Ag 23 | 0.0200 −0.0000 0.0001 | 1.13 | 5.676 | 11 |
| 68 | Ag 23 | 0.0046 0.0195 −0.0000 | 0.88 | 4.349 | 11 |
| 69 | Ag 23 | 0.0028 0.0070 0.0185 | 0.47 | 2.303 | 11 |
| 70 | Ag 24 | 0.0200 −0.0000 0.0001 | 0.74 | 3.266 | 11 |
| 71 | Ag 24 | 0.0046 0.0195 −0.0000 | 1.13 | 4.450 | 11 |
| 72 | Ag 24 | 0.0028 0.0070 0.0185 | 0.45 | 2.006 | 11 |
| 73 | Ag 25 | 0.0200 −0.0000 0.0001 | 0.36 | 1.236 | 11 |
| 74 | Ag 25 | 0.0046 0.0195 −0.0000 | 0.57 | 2.680 | 11 |
| 75 | Ag 25 | 0.0028 0.0070 0.0185 | 1.05 | 4.326 | 11 |
| 76 | Ag 26 | 0.0200 −0.0000 0.0001 | 0.77 | 3.722 | 11 |
| 77 | Ag 26 | 0.0046 0.0195 −0.0000 | 0.32 | 1.261 | 11 |
| 78 | Ag 26 | 0.0028 0.0070 0.0185 | 0.26 | 1.923 | 11 |
| 79 | Ag 27 | 0.0200 −0.0000 0.0001 | 1.43 | 4.025 | 11 |
| 80 | Ag 27 | 0.0046 0.0195 −0.0000 | 1.04 | 4.816 | 11 |
| 81 | Ag 27 | 0.0028 0.0070 0.0185 | 0.56 | 3.996 | 11 |
| 82 | Ag 28 | 0.0200 −0.0000 0.0001 | 0.16 | 1.424 | 11 |
| 83 | Ag 28 | 0.0046 0.0195 −0.0000 | 0.37 | 1.781 | 11 |
| 84 | Ag 28 | 0.0028 0.0070 0.0185 | 0.85 | 2.795 | 11 |
| 85 | Ag 29 | 0.0200 −0.0000 0.0001 | 0.47 | 1.740 | 11 |
| 86 | Ag 29 | 0.0046 0.0195 −0.0000 | 0.60 | 2.095 | 11 |
| 87 | Ag 29 | 0.0028 0.0070 0.0185 | 0.74 | 3.723 | 11 |
| 88 | Ag 30 | 0.0200 −0.0000 0.0001 | 0.42 | 1.294 | 11 |
| 89 | Ag 30 | 0.0046 0.0195 −0.0000 | 1.07 | 5.732 | 11 |
| 90 | Ag 30 | 0.0028 0.0070 0.0185 | 0.35 | 1.666 | 11 |
| 91 | B 1 | −0.0200 0.0000 −0.0001 | 3.40 | 15.367 | 11 |
| 92 | B 1 | −0.0046 −0.0195 0.0000 | 3.34 | 15.574 | 11 |
| 93 | B 1 | −0.0028 −0.0070 −0.0185 | 3.57 | 15.933 | 11 |
| 94 | B 2 | −0.0200 0.0000 −0.0001 | 1.94 | 9.032 | 11 |
| 95 | B 2 | −0.0046 −0.0195 0.0000 | 5.10 | 24.691 | 11 |
| 96 | B 2 | −0.0028 −0.0070 −0.0185 | 5.72 | 27.786 | 11 |
| 97 | B 3 | −0.0200 0.0000 −0.0001 | 1.55 | 5.887 | 11 |
| 98 | B 3 | −0.0046 −0.0195 0.0000 | 4.31 | 20.395 | 11 |
| 99 | B 3 | −0.0028 −0.0070 −0.0185 | 5.18 | 27.117 | 11 |
| 100 | B 4 | −0.0200 0.0000 −0.0001 | 3.77 | 16.580 | 11 |
| 101 | B 4 | −0.0046 −0.0195 0.0000 | 1.14 | 6.959 | 11 |
| 102 | B 4 | −0.0028 −0.0070 −0.0185 | 3.13 | 18.566 | 11 |
| 103 | B 5 | −0.0200 0.0000 −0.0001 | 2.98 | 13.796 | 11 |
| 104 | B 5 | −0.0046 −0.0195 0.0000 | 2.90 | 14.010 | 11 |
| 105 | B 5 | −0.0028 −0.0070 −0.0185 | 2.62 | 14.471 | 11 |
| 106 | Al 6 | −0.0200 0.0000 −0.0001 | 1.99 | 9.436 | 11 |
| 107 | Al 6 | −0.0046 −0.0195 0.0000 | 1.96 | 10.022 | 11 |
| 108 | Al 6 | −0.0028 −0.0070 −0.0185 | 1.77 | 10.369 | 11 |
| 109 | S 7 | −0.0200 0.0000 −0.0001 | 1.45 | 5.866 | 11 |
| 110 | S 7 | −0.0046 −0.0195 0.0000 | 4.31 | 20.930 | 11 |
| 111 | S 7 | −0.0028 −0.0070 −0.0185 | 3.49 | 16.063 | 11 |
| 112 | S 8 | −0.0200 0.0000 −0.0001 | 2.68 | 13.527 | 11 |
| 113 | S 8 | −0.0046 −0.0195 0.0000 | 2.32 | 11.356 | 11 |
| 114 | S 8 | −0.0028 −0.0070 −0.0185 | 4.07 | 19.298 | 11 |
| 115 | S 9 | −0.0200 0.0000 −0.0001 | 0.84 | 4.682 | 11 |
| 116 | S 9 | −0.0046 −0.0195 0.0000 | 2.15 | 11.713 | 11 |
| 117 | S 9 | −0.0028 −0.0070 −0.0185 | 3.22 | 16.192 | 11 |
| 118 | S 10 | −0.0200 0.0000 −0.0001 | 1.07 | 7.103 | 11 |
| 119 | S 10 | −0.0046 −0.0195 0.0000 | 0.93 | 3.196 | 11 |
| 120 | S 10 | −0.0028 −0.0070 −0.0185 | 3.35 | 15.277 | 11 |
| 121 | S 11 | −0.0200 0.0000 −0.0001 | 2.25 | 12.686 | 11 |
| 122 | S 11 | −0.0046 −0.0195 0.0000 | 3.20 | 15.797 | 11 |
| 123 | S 11 | −0.0028 −0.0070 −0.0185 | 3.80 | 18.936 | 11 |
| 124 | S 12 | −0.0200 0.0000 −0.0001 | 1.12 | 5.794 | 11 |
| 125 | S 12 | −0.0046 −0.0195 0.0000 | 3.69 | 17.975 | 11 |
| 126 | S 12 | −0.0028 −0.0070 −0.0185 | 3.37 | 17.309 | 11 |
| 127 | S 13 | −0.0200 0.0000 −0.0001 | 1.11 | 6.145 | 11 |
| 128 | S 13 | −0.0046 −0.0195 0.0000 | 4.03 | 21.087 | 11 |
| 129 | S 13 | −0.0028 −0.0070 −0.0185 | 2.86 | 14.716 | 11 |
| 130 | S 14 | −0.0200 0.0000 −0.0001 | 2.74 | 15.712 | 11 |
| 131 | S 14 | −0.0046 −0.0195 0.0000 | 3.41 | 17.435 | 11 |
| 132 | S 14 | −0.0028 −0.0070 −0.0185 | 0.71 | 8.226 | 11 |
| 133 | Se 15 | −0.0200 0.0000 −0.0001 | 1.29 | 5.554 | 11 |
| 134 | Se 15 | −0.0046 −0.0195 0.0000 | 1.45 | 8.199 | 11 |
| 135 | Se 15 | −0.0028 −0.0070 −0.0185 | 2.13 | 9.967 | 11 |
| 136 | Se 16 | −0.0200 0.0000 −0.0001 | 2.14 | 11.768 | 11 |
| 137 | Se 16 | −0.0046 −0.0195 0.0000 | 1.59 | 9.062 | 11 |
| 138 | Se 16 | −0.0028 −0.0070 −0.0185 | 2.19 | 8.514 | 11 |
| 139 | Se 17 | −0.0200 0.0000 −0.0001 | 1.24 | 6.503 | 11 |
| 140 | Se 17 | −0.0046 −0.0195 0.0000 | 1.39 | 6.383 | 11 |
| 141 | Se 17 | −0.0028 −0.0070 −0.0185 | 1.59 | 7.620 | 11 |
| 142 | Se 18 | −0.0200 0.0000 −0.0001 | 1.70 | 9.817 | 11 |
| 143 | Se 18 | −0.0046 −0.0195 0.0000 | 0.99 | 5.124 | 11 |
| 144 | Se 18 | −0.0028 −0.0070 −0.0185 | 1.74 | 6.937 | 11 |
| 145 | Se 19 | −0.0200 0.0000 −0.0001 | 1.90 | 7.438 | 11 |
| 146 | Se 19 | −0.0046 −0.0195 0.0000 | 1.39 | 5.742 | 11 |
| 147 | Se 19 | −0.0028 −0.0070 −0.0185 | 1.22 | 6.024 | 11 |
| 148 | Se 20 | −0.0200 0.0000 −0.0001 | 2.39 | 10.284 | 11 |
| 149 | Se 20 | −0.0046 −0.0195 0.0000 | 1.36 | 7.381 | 11 |
| 150 | Se 20 | −0.0028 −0.0070 −0.0185 | 1.69 | 7.906 | 11 |
| 151 | Ag 21 | −0.0200 0.0000 −0.0001 | 0.82 | 3.077 | 11 |
| 152 | Ag 21 | −0.0046 −0.0195 0.0000 | 1.22 | 5.475 | 11 |
| 153 | Ag 21 | −0.0028 −0.0070 −0.0185 | 0.81 | 3.221 | 11 |
| 154 | Ag 22 | −0.0200 0.0000 −0.0001 | 0.59 | 3.448 | 11 |
| 155 | Ag 22 | −0.0046 −0.0195 0.0000 | 0.43 | 2.063 | 11 |
| 156 | Ag 22 | −0.0028 −0.0070 −0.0185 | 0.56 | 3.057 | 11 |
| 157 | Ag 23 | −0.0200 0.0000 −0.0001 | 1.15 | 5.734 | 11 |
| 158 | Ag 23 | −0.0046 −0.0195 0.0000 | 0.82 | 4.144 | 11 |
| 159 | Ag 23 | −0.0028 −0.0070 −0.0185 | 0.45 | 2.286 | 11 |
| 160 | Ag 24 | −0.0200 0.0000 −0.0001 | 0.57 | 3.274 | 11 |
| 161 | Ag 24 | −0.0046 −0.0195 0.0000 | 0.64 | 4.384 | 11 |
| 162 | Ag 24 | −0.0028 −0.0070 −0.0185 | 0.38 | 2.091 | 11 |
| 163 | Ag 25 | −0.0200 0.0000 −0.0001 | 0.12 | 1.184 | 11 |
| 164 | Ag 25 | −0.0046 −0.0195 0.0000 | 0.48 | 2.562 | 11 |
| 165 | Ag 25 | −0.0028 −0.0070 −0.0185 | 0.70 | 4.414 | 11 |
| 166 | Ag 26 | −0.0200 0.0000 −0.0001 | 0.72 | 3.745 | 11 |
| 167 | Ag 26 | −0.0046 −0.0195 0.0000 | 0.19 | 1.262 | 11 |
| 168 | Ag 26 | −0.0028 −0.0070 −0.0185 | 0.49 | 1.925 | 11 |
| 169 | Ag 27 | −0.0200 0.0000 −0.0001 | 0.11 | 3.720 | 11 |
| 170 | Ag 27 | −0.0046 −0.0195 0.0000 | 0.88 | 4.816 | 11 |
| 171 | Ag 27 | −0.0028 −0.0070 −0.0185 | 1.08 | 4.197 | 11 |
| 172 | Ag 28 | −0.0200 0.0000 −0.0001 | 0.41 | 1.398 | 11 |
| 173 | Ag 28 | −0.0046 −0.0195 0.0000 | 0.36 | 1.806 | 11 |
| 174 | Ag 28 | −0.0028 −0.0070 −0.0185 | 0.30 | 2.905 | 11 |
| 175 | Ag 29 | −0.0200 0.0000 −0.0001 | 0.21 | 1.717 | 11 |
| 176 | Ag 29 | −0.0046 −0.0195 0.0000 | 0.25 | 2.126 | 11 |
| 177 | Ag 29 | −0.0028 −0.0070 −0.0185 | 0.75 | 3.759 | 11 |
| 178 | Ag 30 | −0.0200 0.0000 −0.0001 | 0.09 | 1.313 | 11 |
| 179 | Ag 30 | −0.0046 −0.0195 0.0000 | 1.22 | 5.767 | 11 |
| 180 | Ag 30 | −0.0028 −0.0070 −0.0185 | 0.35 | 1.842 | 11 |

## The run that the report quotes

```
DAV:   5    -0.387599514440E+03    0.18209E-02   -0.16326E-02  5120   0.132E+00    0.972E-02
DAV:   6    -0.387599577080E+03   -0.62640E-04   -0.16091E-03  5808   0.266E-01    0.745E-02
DAV:   7    -0.387599588785E+03   -0.11705E-04   -0.18466E-04  6056   0.657E-02    0.304E-02
DAV:   8    -0.387599592703E+03   -0.39176E-05   -0.35814E-05  5528   0.360E-02    0.122E-02
DAV:   9    -0.387599601952E+03   -0.92494E-05   -0.73877E-06  3920   0.158E-02    0.463E-03
DAV:  10    -0.387599605166E+03   -0.32137E-05   -0.17726E-06  2488   0.105E-02    0.248E-03
DAV:  11    -0.387599604807E+03    0.35819E-06   -0.66795E-07  2240   0.541E-03
   1 F= -.38759960E+03 E0= -.38759960E+03  d E =-.930626E-43
```

```
  FREE ENERGIE OF THE ION-ELECTRON SYSTEM (eV)
  ---------------------------------------------------
  free  energy   TOTEN  =      -387.59960481 eV

  energy  without entropy=     -387.59960481  energy(sigma->0) =     -387.59960481
 POSITION                                       TOTAL-FORCE (eV/Angst)
 -----------------------------------------------------------------------------------
      1.11646      1.13126      1.11404         0.020423      0.028785      0.030360
      3.32457      6.99634      3.27553         0.005389      0.009538      0.005441
      9.83295      7.57564      9.55316         0.132079      0.131114      0.505311
      7.99392      7.69343      7.45317        -0.010414      0.012220     -0.047044
      8.72935      6.58300      1.17480         0.006501     -0.011479     -0.009742
      4.29238      4.20612      5.13685         0.005974     -0.005871     -0.018376
     10.09058      9.39627      9.36032        -0.001464     -0.041136     -0.041542
      9.53266      6.78825      7.94883        -0.030999     -0.132191     -0.234584
      3.95181      6.49464      4.88064        -0.003548     -0.009341      0.009502
      7.78007      8.11083      5.73366        -0.011579      0.015460      0.014160
      2.78994      5.80487      2.03696        -0.013094      0.003177     -0.000027
      1.17530      3.05501      1.24181        -0.050739      0.062872     -0.241337
      3.37353      8.79212      2.97947        -0.006760     -0.012260      0.000378
      6.88366      0.40034      0.64521        -0.022950     -0.004997     -0.047808
      5.15266      2.88093      3.34900         0.007603     -0.011452      0.012750
      4.02141      4.35473      9.58929        -0.010471     -0.013160      0.028342
      6.01797      4.46647      6.78607        -0.000965      0.007996      0.003899
      6.45480      7.82731      8.72915        -0.007508     -0.005197      0.017587
      2.26462      3.06288      5.81674         0.019208      0.009587     -0.006081
      7.09463      6.29932      2.42473         0.015064     -0.009759      0.008122
      5.98393      8.64348      2.77888         0.009404      0.003802      0.005074
      5.29663      8.63681      5.65284        -0.006025      0.002997     -0.002850
      4.76290      1.70302      0.17251         0.000443     -0.000974      0.001582
      5.03950      6.35868      0.70282        -0.004335     -0.011115      0.003882
      8.70647      4.31065      7.95444        -0.008391     -0.010551     -0.007591
      7.34364      2.16790      4.66447        -0.001264     -0.002556      0.005927
      6.20374      3.91008      1.21144        -0.024243      0.000909      0.013912
      7.46515      5.17004      4.74719         0.006633     -0.002698     -0.016519
      5.11309     10.10834      8.12689        -0.008257     -0.006358      0.006038
      8.33628     10.08940      7.53406        -0.005714      0.002640      0.001233
 -----------------------------------------------------------------------------------
    total drift:                                0.000954     -0.001515     -0.003311
```

## Frequencies at the wave vectors that the supercell holds, in THz

Further known sources of error: the phonons' missing dipole–dipole term.
